# A search under pressure: VXe2Se3N

DFT here is VASP in r²SCAN+rVV10.

S3111 at 20 GPa, as DFT relaxed it:
P21/m; a 3.735, b 3.714, c 20.249, α 90.0, β 94.7, γ 90.0
V 2e 0.750 0.750 0.500
Se 2e 0.805 0.750 0.625
Se 2e 0.695 0.750 0.375
Se 2e 0.855 0.250 0.973
Xe 2e 0.407 0.750 0.873
Xe 2e 0.865 0.250 0.763
N 2e 0.250 0.750 0.500
V has 6 Se/N at 1.86–2.52 Å; Xe has 4 or 5 Se at 3.13–3.53 Å; V–V contacts of 2.63 Å; Se–Se contacts of 2.38–2.63 Å.

VASP's OSZICAR for S3111 at 20 GPa, and the stress from its OUTCAR, to which the script adds a correction for the finite basis (the Pulay stress):
       N       E                     dE             d eps       ncg     rms          rms(c)
DAV:   1    -0.227266116929E+03   -0.22727E+03   -0.18981E-04 20954   0.146E-01    0.361E-02
DAV:   2    -0.227266097717E+03    0.19213E-04   -0.17013E-05 14126   0.739E-02    0.161E-02
DAV:   3    -0.227266097246E+03    0.47110E-06   -0.60461E-06 12201   0.240E-02    0.146E-02
DAV:   4    -0.227266096293E+03    0.95255E-06   -0.60956E-06 10096   0.357E-02    0.117E-02
DAV:   5    -0.227266097571E+03   -0.12776E-05   -0.33327E-06 11009   0.222E-02
   1 F= -.22726610E+03 E0= -.22725789E+03  d E =-.164220E-01  mag=     0.0815
  in kB     193.97115   194.26561   196.62115     0.00000     0.00000    -0.18003
  external pressure =      194.95 kB  Pullay stress =        0.00 kB

Se at 20 GPa, as DFT relaxed it:
P3121; a 3.567, b 3.567, c 5.105, α 90.0, β 90.0, γ 120.0
Se 3a 0.279 0.000 0.333
Se–Se contacts of 2.42 Å.

VASP's OSZICAR for Se at 20 GPa, and the stress from its OUTCAR, to which the script adds a correction for the finite basis (the Pulay stress):
       N       E                     dE             d eps       ncg     rms          rms(c)
DAV:   1    -0.415496801554E+02   -0.41550E+02   -0.26619E-01  5200   0.325E+00    0.238E-01
DAV:   2    -0.415519059218E+02   -0.22258E-02   -0.13736E-02  5864   0.603E-01    0.176E-01
DAV:   3    -0.415521207804E+02   -0.21486E-03   -0.93224E-04  5384   0.203E-01    0.208E-02
DAV:   4    -0.415521038725E+02    0.16908E-04   -0.88585E-05  5768   0.453E-02    0.131E-02
DAV:   5    -0.415521003341E+02    0.35384E-05   -0.85093E-06  5488   0.189E-02    0.452E-03
DAV:   6    -0.415520999354E+02    0.39872E-06   -0.16219E-06  4832   0.614E-03
   1 F= -.41552100E+02 E0= -.41552100E+02  d E =-.280323E-07
  in kB     199.53875   199.53875   201.80308    -0.00000     0.00000     0.00000
  external pressure =      200.29 kB  Pullay stress =        0.00 kB

Xe at 20 GPa, as DFT relaxed it:
P63/mmc; a 3.498, b 3.498, c 5.716, α 90.0, β 90.0, γ 120.0
Xe 2d 0.333 0.667 0.750
Xe has 12 neighbours at 3.50 Å.

VASP's OSZICAR for Xe at 20 GPa, and the stress from its OUTCAR, to which the script adds a correction for the finite basis (the Pulay stress):
       N       E                     dE             d eps       ncg     rms          rms(c)
DAV:   1    -0.451710836448E+02   -0.45171E+02   -0.45035E-01  3760   0.327E+00    0.671E-01
DAV:   2    -0.451716129362E+02   -0.52929E-03   -0.61057E-03  3992   0.378E-01    0.431E-01
DAV:   3    -0.451719686646E+02   -0.35573E-03   -0.99962E-04  3776   0.170E-01    0.252E-02
DAV:   4    -0.451719638299E+02    0.48348E-05   -0.47255E-05  4000   0.280E-02    0.164E-02
DAV:   5    -0.451719761041E+02   -0.12274E-04   -0.82814E-06  3888   0.146E-02    0.157E-03
DAV:   6    -0.451719757532E+02    0.35092E-06   -0.11715E-07  3104   0.174E-03
   1 F= -.45171976E+02 E0= -.45171976E+02  d E =-.534094E-12
  in kB     199.60179   199.60179   200.28442    -0.00000     0.00000     0.00000
  external pressure =      199.83 kB  Pullay stress =        0.00 kB

VN at 20 GPa, as DFT relaxed it:
P-6m2; a 2.673, b 2.673, c 2.595, α 90.0, β 90.0, γ 120.0
V 1f 0.667 0.333 0.500
N 1a 0.000 0.000 0.000
V has 6 N at 2.02 Å; V–V contacts of 2.60–2.67 Å.

VASP's OSZICAR for VN at 20 GPa, and the stress from its OUTCAR, to which the script adds a correction for the finite basis (the Pulay stress):
       N       E                     dE             d eps       ncg     rms          rms(c)
DAV:   1    -0.276738448510E+02   -0.27674E+02   -0.46914E-01 11968   0.151E+01    0.172E+00
DAV:   2    -0.276378879669E+02    0.35957E-01   -0.15302E-01 14016   0.126E+01    0.106E+00
DAV:   3    -0.276193183898E+02    0.18570E-01   -0.23414E-02 14944   0.455E+00    0.197E-01
DAV:   4    -0.276198312295E+02   -0.51284E-03   -0.92388E-04 12968   0.305E-01    0.524E-02
DAV:   5    -0.276198521065E+02   -0.20877E-04   -0.27366E-05 13752   0.684E-02    0.252E-02
DAV:   6    -0.276198561453E+02   -0.40388E-05   -0.73729E-06 13328   0.365E-02    0.558E-03
DAV:   7    -0.276198564029E+02   -0.25760E-06   -0.23707E-07  8088   0.110E-02
   1 F= -.27619856E+02 E0= -.27619369E+02  d E =-.974837E-03
  in kB     175.89393   175.89393   178.73747     0.00000     0.00000     0.00000
  external pressure =      176.84 kB  Pullay stress =        0.00 kB
